# Phonons of F1-1 in DFT: LiLaYGe3Se9Cl

Calculated with VASP (r²SCAN+rVV10) and phonopy.

## The displacements

| Run | Atom | Displacement (Å) | Energy above the undisplaced cell (meV) | Restoring force over displacement (eV/Å²) | Electronic steps |
| --- | --- | --- | --- | --- | --- |
| 1 | Li 1 | 0.0200 0.0001 0.0000 | 0.30 | 2.703 | 19 |
| 2 | Li 1 | 0.0096 0.0175 0.0000 | 0.61 | 3.722 | 21 |
| 3 | Li 1 | 0.0000 0.0000 0.0200 | 0.35 | 3.237 | 18 |
| 4 | Li 2 | 0.0200 0.0001 0.0000 | 0.92 | 2.657 | 21 |
| 5 | Li 2 | 0.0096 0.0175 0.0000 | 0.34 | 0.041 | 19 |
| 6 | Li 2 | 0.0000 0.0000 0.0200 | −0.03 | 1.158 | 19 |
| 7 | Li 3 | 0.0200 0.0001 0.0000 | 0.17 | 1.413 | 20 |
| 8 | Li 3 | 0.0096 0.0175 0.0000 | 0.21 | 1.079 | 20 |
| 9 | Li 3 | 0.0000 0.0000 0.0200 | 0.69 | 3.297 | 19 |
| 10 | Li 4 | 0.0200 0.0001 0.0000 | 0.27 | 2.050 | 19 |
| 11 | Li 4 | 0.0096 0.0175 0.0000 | 0.30 | 3.186 | 21 |
| 12 | Li 4 | 0.0000 0.0000 0.0200 | 1.06 | 2.019 | 16 |
| 13 | Cl 5 | 0.0200 0.0001 0.0000 | 0.55 | 3.066 | 18 |
| 14 | Cl 5 | 0.0096 0.0175 0.0000 | 1.00 | 5.742 | 18 |
| 15 | Cl 5 | 0.0000 0.0000 0.0200 | 0.61 | 3.102 | 18 |
| 16 | Cl 6 | 0.0200 0.0001 0.0000 | 0.90 | 5.092 | 19 |
| 17 | Cl 6 | 0.0096 0.0175 0.0000 | 0.77 | 3.439 | 19 |
| 18 | Cl 6 | 0.0000 0.0000 0.0200 | 0.54 | 2.097 | 19 |
| 19 | Cl 7 | 0.0200 0.0001 0.0000 | 0.72 | 3.651 | 19 |
| 20 | Cl 7 | 0.0096 0.0175 0.0000 | 0.86 | 4.165 | 19 |
| 21 | Cl 7 | 0.0000 0.0000 0.0200 | 0.75 | 3.752 | 18 |
| 22 | Cl 8 | 0.0200 0.0001 0.0000 | 0.78 | 3.629 | 19 |
| 23 | Cl 8 | 0.0096 0.0175 0.0000 | 0.88 | 4.159 | 18 |
| 24 | Cl 8 | 0.0000 0.0000 0.0200 | 0.79 | 3.890 | 20 |
| 25 | Ge 9 | 0.0200 0.0001 0.0000 | 3.01 | 15.087 | 19 |
| 26 | Ge 9 | 0.0096 0.0175 0.0000 | 2.91 | 14.779 | 18 |
| 27 | Ge 9 | 0.0000 0.0000 0.0200 | 2.25 | 10.626 | 22 |
| 28 | Ge 10 | 0.0200 0.0001 0.0000 | 2.98 | 15.039 | 19 |
| 29 | Ge 10 | 0.0096 0.0175 0.0000 | 2.89 | 14.747 | 19 |
| 30 | Ge 10 | 0.0000 0.0000 0.0200 | 2.04 | 10.694 | 20 |
| 31 | Ge 11 | 0.0200 0.0001 0.0000 | 2.54 | 12.401 | 40 |
| 32 | Ge 11 | 0.0096 0.0175 0.0000 | 4.52 | 14.660 | 13 |
| 33 | Ge 11 | 0.0000 0.0000 0.0200 | 1.89 | 8.754 | 18 |
| 34 | Ge 12 | 0.0200 0.0001 0.0000 | 2.49 | 12.400 | 19 |
| 35 | Ge 12 | 0.0096 0.0175 0.0000 | 2.92 | 14.662 | 18 |
| 36 | Ge 12 | 0.0000 0.0000 0.0200 | 1.67 | 8.747 | 19 |
| 37 | Ge 13 | 0.0200 0.0001 0.0000 | 3.20 | 15.741 | 18 |
| 38 | Ge 13 | 0.0096 0.0175 0.0000 | 3.05 | 15.828 | 22 |
| 39 | Ge 13 | 0.0000 0.0000 0.0200 | 1.90 | 9.147 | 18 |
| 40 | Ge 14 | 0.0200 0.0001 0.0000 | 3.18 | 15.602 | 30 |
| 41 | Ge 14 | 0.0096 0.0175 0.0000 | 3.42 | 16.777 | 18 |
| 42 | Ge 14 | 0.0000 0.0000 0.0200 | 1.77 | 9.249 | 20 |
| 43 | Ge 15 | 0.0200 0.0001 0.0000 | 3.04 | 15.450 | 21 |
| 44 | Ge 15 | 0.0096 0.0175 0.0000 | 2.59 | 12.924 | 20 |
| 45 | Ge 15 | 0.0000 0.0000 0.0200 | 1.68 | 8.996 | 18 |
| 46 | Ge 16 | 0.0200 0.0001 0.0000 | 3.06 | 15.458 | 21 |
| 47 | Ge 16 | 0.0096 0.0175 0.0000 | 2.56 | 12.889 | 18 |
| 48 | Ge 16 | 0.0000 0.0000 0.0200 | 1.95 | 9.004 | 18 |
| 49 | Ge 17 | 0.0200 0.0001 0.0000 | 2.65 | 12.851 | 19 |
| 50 | Ge 17 | 0.0096 0.0175 0.0000 | 2.85 | 14.328 | 20 |
| 51 | Ge 17 | 0.0000 0.0000 0.0200 | 1.88 | 9.549 | 19 |
| 52 | Ge 18 | 0.0200 0.0001 0.0000 | 2.61 | 12.842 | 19 |
| 53 | Ge 18 | 0.0096 0.0175 0.0000 | 2.83 | 14.349 | 19 |
| 54 | Ge 18 | 0.0000 0.0000 0.0200 | 1.99 | 9.553 | 19 |
| 55 | Ge 19 | 0.0200 0.0001 0.0000 | 3.13 | 15.632 | 19 |
| 56 | Ge 19 | 0.0096 0.0175 0.0000 | 3.34 | 16.738 | 19 |
| 57 | Ge 19 | 0.0000 0.0000 0.0200 | 2.04 | 9.332 | 19 |
| 58 | Ge 20 | 0.0200 0.0001 0.0000 | 3.19 | 15.726 | 18 |
| 59 | Ge 20 | 0.0096 0.0175 0.0000 | 3.05 | 15.813 | 18 |
| 60 | Ge 20 | 0.0000 0.0000 0.0200 | 1.78 | 9.222 | 19 |
| 61 | Se 21 | 0.0200 0.0001 0.0000 | 1.98 | 8.792 | 18 |
| 62 | Se 21 | 0.0096 0.0175 0.0000 | 0.73 | 2.869 | 22 |
| 63 | Se 21 | 0.0000 0.0000 0.0200 | 1.62 | 8.205 | 19 |
| 64 | Se 22 | 0.0200 0.0001 0.0000 | 0.87 | 3.794 | 20 |
| 65 | Se 22 | 0.0096 0.0175 0.0000 | 2.16 | 10.293 | 19 |
| 66 | Se 22 | 0.0000 0.0000 0.0200 | 1.76 | 8.751 | 18 |
| 67 | Se 23 | 0.0200 0.0001 0.0000 | 0.85 | 4.031 | 21 |
| 68 | Se 23 | 0.0096 0.0175 0.0000 | 0.89 | 3.256 | 19 |
| 69 | Se 23 | 0.0000 0.0000 0.0200 | 1.56 | 7.810 | 18 |
| 70 | Se 24 | 0.0200 0.0001 0.0000 | 0.84 | 4.107 | 19 |
| 71 | Se 24 | 0.0096 0.0175 0.0000 | 0.89 | 3.522 | 19 |
| 72 | Se 24 | 0.0000 0.0000 0.0200 | 1.51 | 7.703 | 19 |
| 73 | Se 25 | 0.0200 0.0001 0.0000 | 0.63 | 3.170 | 18 |
| 74 | Se 25 | 0.0096 0.0175 0.0000 | 1.58 | 8.771 | 19 |
| 75 | Se 25 | 0.0000 0.0000 0.0200 | 1.68 | 8.240 | 22 |
| 76 | Se 26 | 0.0200 0.0001 0.0000 | 1.42 | 7.962 | 18 |
| 77 | Se 26 | 0.0096 0.0175 0.0000 | 0.28 | 2.734 | 18 |
| 78 | Se 26 | 0.0000 0.0000 0.0200 | 1.57 | 7.623 | 18 |
| 79 | Se 27 | 0.0200 0.0001 0.0000 | 1.45 | 7.696 | 18 |
| 80 | Se 27 | 0.0096 0.0175 0.0000 | 1.51 | 6.957 | 18 |
| 81 | Se 27 | 0.0000 0.0000 0.0200 | 0.91 | 4.849 | 19 |
| 82 | Se 28 | 0.0200 0.0001 0.0000 | 1.45 | 7.676 | 19 |
| 83 | Se 28 | 0.0096 0.0175 0.0000 | 1.51 | 6.940 | 19 |
| 84 | Se 28 | 0.0000 0.0000 0.0200 | 1.03 | 4.816 | 19 |
| 85 | Se 29 | 0.0200 0.0001 0.0000 | 2.40 | 11.397 | 19 |
| 86 | Se 29 | 0.0096 0.0175 0.0000 | 1.59 | 7.585 | 21 |
| 87 | Se 29 | 0.0000 0.0000 0.0200 | 0.79 | 3.486 | 19 |
| 88 | Se 30 | 0.0200 0.0001 0.0000 | 2.53 | 12.091 | 19 |
| 89 | Se 30 | 0.0096 0.0175 0.0000 | 1.78 | 8.288 | 18 |
| 90 | Se 30 | 0.0000 0.0000 0.0200 | 0.82 | 3.937 | 19 |
| 91 | Se 31 | 0.0200 0.0001 0.0000 | 0.90 | 5.006 | 19 |
| 92 | Se 31 | 0.0096 0.0175 0.0000 | 2.43 | 13.094 | 18 |
| 93 | Se 31 | 0.0000 0.0000 0.0200 | 0.81 | 4.094 | 19 |
| 94 | Se 32 | 0.0200 0.0001 0.0000 | 0.88 | 4.947 | 19 |
| 95 | Se 32 | 0.0096 0.0175 0.0000 | 2.41 | 13.143 | 18 |
| 96 | Se 32 | 0.0000 0.0000 0.0200 | 0.77 | 4.024 | 18 |
| 97 | Se 33 | 0.0200 0.0001 0.0000 | 2.73 | 12.480 | 19 |
| 98 | Se 33 | 0.0096 0.0175 0.0000 | 1.53 | 7.090 | 18 |
| 99 | Se 33 | 0.0000 0.0000 0.0200 | 0.92 | 4.931 | 18 |
| 100 | Se 34 | 0.0200 0.0001 0.0000 | 2.69 | 12.478 | 18 |
| 101 | Se 34 | 0.0096 0.0175 0.0000 | 1.55 | 7.072 | 18 |
| 102 | Se 34 | 0.0000 0.0000 0.0200 | 1.07 | 4.905 | 18 |
| 103 | Se 35 | 0.0200 0.0001 0.0000 | 1.43 | 8.108 | 21 |
| 104 | Se 35 | 0.0096 0.0175 0.0000 | 2.42 | 12.734 | 19 |
| 105 | Se 35 | 0.0000 0.0000 0.0200 | 0.90 | 4.860 | 19 |
| 106 | Se 36 | 0.0200 0.0001 0.0000 | 1.31 | 8.403 | 18 |
| 107 | Se 36 | 0.0096 0.0175 0.0000 | 2.31 | 12.341 | 19 |
| 108 | Se 36 | 0.0000 0.0000 0.0200 | 0.89 | 4.913 | 19 |
| 109 | Se 37 | 0.0200 0.0001 0.0000 | 1.29 | 6.233 | 19 |
| 110 | Se 37 | 0.0096 0.0175 0.0000 | 1.31 | 6.040 | 18 |
| 111 | Se 37 | 0.0000 0.0000 0.0200 | 0.75 | 3.419 | 19 |
| 112 | Se 38 | 0.0200 0.0001 0.0000 | 1.28 | 6.243 | 18 |
| 113 | Se 38 | 0.0096 0.0175 0.0000 | 1.31 | 6.048 | 18 |
| 114 | Se 38 | 0.0000 0.0000 0.0200 | 0.58 | 3.401 | 19 |
| 115 | Se 39 | 0.0200 0.0001 0.0000 | 1.98 | 8.787 | 20 |
| 116 | Se 39 | 0.0096 0.0175 0.0000 | 0.68 | 2.864 | 19 |
| 117 | Se 39 | 0.0000 0.0000 0.0200 | 1.59 | 8.207 | 24 |
| 118 | Se 40 | 0.0200 0.0001 0.0000 | 0.84 | 3.104 | 19 |
| 119 | Se 40 | 0.0096 0.0175 0.0000 | 1.43 | 8.646 | 19 |
| 120 | Se 40 | 0.0000 0.0000 0.0200 | 1.58 | 7.809 | 20 |
| 121 | Se 41 | 0.0200 0.0001 0.0000 | 0.68 | 3.971 | 26 |
| 122 | Se 41 | 0.0096 0.0175 0.0000 | 1.11 | 5.406 | 19 |
| 123 | Se 41 | 0.0000 0.0000 0.0200 | 1.74 | 8.726 | 18 |
| 124 | Se 42 | 0.0200 0.0001 0.0000 | 0.93 | 4.115 | 21 |
| 125 | Se 42 | 0.0096 0.0175 0.0000 | 0.89 | 3.513 | 18 |
| 126 | Se 42 | 0.0000 0.0000 0.0200 | 1.54 | 7.682 | 19 |
| 127 | Se 43 | 0.0200 0.0001 0.0000 | 0.63 | 3.159 | 18 |
| 128 | Se 43 | 0.0096 0.0175 0.0000 | 1.57 | 8.773 | 19 |
| 129 | Se 43 | 0.0000 0.0000 0.0200 | 1.60 | 8.190 | 19 |
| 130 | Se 44 | 0.0200 0.0001 0.0000 | 1.99 | 8.476 | 19 |
| 131 | Se 44 | 0.0096 0.0175 0.0000 | 0.83 | 2.958 | 24 |
| 132 | Se 44 | 0.0000 0.0000 0.0200 | 1.63 | 8.174 | 18 |
| 133 | Se 45 | 0.0200 0.0001 0.0000 | 1.29 | 6.972 | 19 |
| 134 | Se 45 | 0.0096 0.0175 0.0000 | 1.35 | 6.465 | 18 |
| 135 | Se 45 | 0.0000 0.0000 0.0200 | 0.84 | 3.918 | 19 |
| 136 | Se 46 | 0.0200 0.0001 0.0000 | 1.30 | 6.975 | 18 |
| 137 | Se 46 | 0.0096 0.0175 0.0000 | 1.36 | 6.465 | 19 |
| 138 | Se 46 | 0.0000 0.0000 0.0200 | 0.75 | 3.919 | 19 |
| 139 | Se 47 | 0.0200 0.0001 0.0000 | 2.54 | 12.093 | 18 |
| 140 | Se 47 | 0.0096 0.0175 0.0000 | 1.78 | 8.290 | 21 |
| 141 | Se 47 | 0.0000 0.0000 0.0200 | 0.78 | 3.949 | 19 |
| 142 | Se 48 | 0.0200 0.0001 0.0000 | 2.41 | 11.393 | 18 |
| 143 | Se 48 | 0.0096 0.0175 0.0000 | 1.63 | 7.594 | 18 |
| 144 | Se 48 | 0.0000 0.0000 0.0200 | 0.66 | 3.538 | 21 |
| 145 | Se 49 | 0.0200 0.0001 0.0000 | 0.86 | 5.121 | 19 |
| 146 | Se 49 | 0.0096 0.0175 0.0000 | 2.40 | 12.975 | 19 |
| 147 | Se 49 | 0.0000 0.0000 0.0200 | 0.87 | 4.220 | 20 |
| 148 | Se 50 | 0.0200 0.0001 0.0000 | 0.85 | 5.116 | 20 |
| 149 | Se 50 | 0.0096 0.0175 0.0000 | 2.38 | 12.967 | 19 |
| 150 | Se 50 | 0.0000 0.0000 0.0200 | 0.85 | 4.237 | 32 |
| 151 | Se 51 | 0.0200 0.0001 0.0000 | 2.57 | 11.440 | 18 |
| 152 | Se 51 | 0.0096 0.0175 0.0000 | 1.56 | 6.627 | 19 |
| 153 | Se 51 | 0.0000 0.0000 0.0200 | 1.14 | 5.095 | 19 |
| 154 | Se 52 | 0.0200 0.0001 0.0000 | 2.57 | 11.436 | 18 |
| 155 | Se 52 | 0.0096 0.0175 0.0000 | 1.56 | 6.623 | 19 |
| 156 | Se 52 | 0.0000 0.0000 0.0200 | 0.91 | 5.095 | 21 |
| 157 | Se 53 | 0.0200 0.0001 0.0000 | 1.30 | 8.406 | 18 |
| 158 | Se 53 | 0.0096 0.0175 0.0000 | 2.31 | 12.342 | 19 |
| 159 | Se 53 | 0.0000 0.0000 0.0200 | 1.09 | 4.907 | 18 |
| 160 | Se 54 | 0.0200 0.0001 0.0000 | 1.51 | 8.116 | 20 |
| 161 | Se 54 | 0.0096 0.0175 0.0000 | 2.45 | 12.772 | 18 |
| 162 | Se 54 | 0.0000 0.0000 0.0200 | 1.11 | 4.852 | 18 |
| 163 | Se 55 | 0.0200 0.0001 0.0000 | 1.14 | 6.152 | 19 |
| 164 | Se 55 | 0.0096 0.0175 0.0000 | 1.40 | 6.456 | 18 |
| 165 | Se 55 | 0.0000 0.0000 0.0200 | 0.67 | 3.460 | 19 |
| 166 | Se 56 | 0.0200 0.0001 0.0000 | 1.13 | 6.164 | 19 |
| 167 | Se 56 | 0.0096 0.0175 0.0000 | 1.38 | 6.456 | 18 |
| 168 | Se 56 | 0.0000 0.0000 0.0200 | 0.70 | 3.464 | 18 |
| 169 | Y 57 | 0.0200 0.0001 0.0000 | 1.16 | 6.106 | 18 |
| 170 | Y 57 | 0.0096 0.0175 0.0000 | 1.03 | 5.884 | 19 |
| 171 | Y 57 | 0.0000 0.0000 0.0200 | 2.05 | 10.096 | 19 |
| 172 | Y 58 | 0.0200 0.0001 0.0000 | 1.18 | 6.475 | 19 |
| 173 | Y 58 | 0.0096 0.0175 0.0000 | 0.99 | 5.735 | 19 |
| 174 | Y 58 | 0.0000 0.0000 0.0200 | 2.07 | 10.250 | 20 |
| 175 | Y 59 | 0.0200 0.0001 0.0000 | 1.16 | 6.111 | 31 |
| 176 | Y 59 | 0.0096 0.0175 0.0000 | 1.04 | 5.894 | 18 |
| 177 | Y 59 | 0.0000 0.0000 0.0200 | 1.98 | 10.112 | 18 |
| 178 | Y 60 | 0.0200 0.0001 0.0000 | 0.87 | 5.983 | 19 |
| 179 | Y 60 | 0.0096 0.0175 0.0000 | 1.03 | 6.006 | 40 |
| 180 | Y 60 | 0.0000 0.0000 0.0200 | 2.02 | 10.230 | 19 |
| 181 | La 61 | 0.0200 0.0001 0.0000 | 1.40 | 6.496 | 20 |
| 182 | La 61 | 0.0096 0.0175 0.0000 | 1.24 | 6.128 | 19 |
| 183 | La 61 | 0.0000 0.0000 0.0200 | 1.74 | 8.502 | 19 |
| 184 | La 62 | 0.0200 0.0001 0.0000 | 1.24 | 6.175 | 19 |
| 185 | La 62 | 0.0096 0.0175 0.0000 | 1.96 | 9.343 | 21 |
| 186 | La 62 | 0.0000 0.0000 0.0200 | 1.46 | 7.192 | 40 |
| 187 | La 63 | 0.0200 0.0001 0.0000 | 1.43 | 6.526 | 19 |
| 188 | La 63 | 0.0096 0.0175 0.0000 | 1.24 | 6.127 | 18 |
| 189 | La 63 | 0.0000 0.0000 0.0200 | 1.75 | 8.493 | 18 |
| 190 | La 64 | 0.0200 0.0001 0.0000 | 1.56 | 6.679 | 19 |
| 191 | La 64 | 0.0096 0.0175 0.0000 | 1.34 | 6.358 | 19 |
| 192 | La 64 | 0.0000 0.0000 0.0200 | 2.08 | 10.376 | 18 |
| 193 | Li 1 | −0.0200 −0.0001 −0.0000 | 0.54 | 2.141 | 18 |
| 194 | Li 1 | −0.0096 −0.0175 −0.0000 | 0.50 | 1.969 | 19 |
| 195 | Li 1 | −0.0000 −0.0000 −0.0200 | 0.63 | 2.113 | 18 |
| 196 | Li 2 | −0.0200 −0.0001 −0.0000 | 0.40 | 2.489 | 18 |
| 197 | Li 2 | −0.0096 −0.0175 −0.0000 | 0.18 | 3.502 | 20 |
| 198 | Li 2 | −0.0000 −0.0000 −0.0200 | 0.76 | 1.137 | 30 |
| 199 | Li 3 | −0.0200 −0.0001 −0.0000 | 0.56 | 1.628 | 18 |
| 200 | Li 3 | −0.0096 −0.0175 −0.0000 | 0.40 | 1.046 | 19 |
| 201 | Li 3 | −0.0000 −0.0000 −0.0200 | 0.63 | 1.564 | 19 |
| 202 | Li 4 | −0.0200 −0.0001 −0.0000 | 0.59 | 2.954 | 20 |
| 203 | Li 4 | −0.0096 −0.0175 −0.0000 | 0.95 | 2.636 | 20 |
| 204 | Li 4 | −0.0000 −0.0000 −0.0200 | 0.58 | 3.630 | 18 |
| 205 | Cl 5 | −0.0200 −0.0001 −0.0000 | 0.81 | 3.311 | 21 |
| 206 | Cl 5 | −0.0096 −0.0175 −0.0000 | 1.31 | 5.817 | 19 |
| 207 | Cl 5 | −0.0000 −0.0000 −0.0200 | 0.64 | 3.078 | 18 |
| 208 | Cl 6 | −0.0200 −0.0001 −0.0000 | 1.18 | 5.340 | 18 |
| 209 | Cl 6 | −0.0096 −0.0175 −0.0000 | 0.62 | 3.516 | 18 |
| 210 | Cl 6 | −0.0000 −0.0000 −0.0200 | 0.30 | 2.112 | 19 |
| 211 | Cl 7 | −0.0200 −0.0001 −0.0000 | 0.71 | 3.475 | 18 |
| 212 | Cl 7 | −0.0096 −0.0175 −0.0000 | 0.81 | 4.155 | 19 |
| 213 | Cl 7 | −0.0000 −0.0000 −0.0200 | 0.77 | 3.861 | 19 |
| 214 | Cl 8 | −0.0200 −0.0001 −0.0000 | 0.64 | 3.460 | 18 |
| 215 | Cl 8 | −0.0096 −0.0175 −0.0000 | 0.77 | 4.132 | 19 |
| 216 | Cl 8 | −0.0000 −0.0000 −0.0200 | 0.74 | 3.787 | 18 |
| 217 | Ge 9 | −0.0200 −0.0001 −0.0000 | 2.81 | 14.113 | 23 |
| 218 | Ge 9 | −0.0096 −0.0175 −0.0000 | 2.97 | 14.648 | 18 |
| 219 | Ge 9 | −0.0000 −0.0000 −0.0200 | 2.02 | 10.668 | 20 |
| 220 | Ge 10 | −0.0200 −0.0001 −0.0000 | 2.83 | 14.119 | 19 |
| 221 | Ge 10 | −0.0096 −0.0175 −0.0000 | 2.98 | 14.638 | 19 |
| 222 | Ge 10 | −0.0000 −0.0000 −0.0200 | 2.25 | 10.635 | 16 |
| 223 | Ge 11 | −0.0200 −0.0001 −0.0000 | 2.40 | 12.424 | 40 |
| 224 | Ge 11 | −0.0096 −0.0175 −0.0000 | 3.00 | 15.625 | 19 |
| 225 | Ge 11 | −0.0000 −0.0000 −0.0200 | 1.60 | 8.738 | 19 |
| 226 | Ge 12 | −0.0200 −0.0001 −0.0000 | 2.47 | 12.465 | 18 |
| 227 | Ge 12 | −0.0096 −0.0175 −0.0000 | 3.13 | 15.683 | 18 |
| 228 | Ge 12 | −0.0000 −0.0000 −0.0200 | 1.83 | 8.742 | 19 |
| 229 | Ge 13 | −0.0200 −0.0001 −0.0000 | 2.90 | 14.837 | 18 |
| 230 | Ge 13 | −0.0096 −0.0175 −0.0000 | 3.45 | 16.693 | 19 |
| 231 | Ge 13 | −0.0000 −0.0000 −0.0200 | 1.78 | 9.229 | 18 |
| 232 | Ge 14 | −0.0200 −0.0001 −0.0000 | 2.89 | 14.765 | 19 |
| 233 | Ge 14 | −0.0096 −0.0175 −0.0000 | 3.47 | 17.715 | 19 |
| 234 | Ge 14 | −0.0000 −0.0000 −0.0200 | 1.94 | 9.289 | 19 |
| 235 | Ge 15 | −0.0200 −0.0001 −0.0000 | 2.94 | 14.514 | 19 |
| 236 | Ge 15 | −0.0096 −0.0175 −0.0000 | 2.60 | 12.812 | 20 |
| 237 | Ge 15 | −0.0000 −0.0000 −0.0200 | 1.92 | 9.008 | 21 |
| 238 | Ge 16 | −0.0200 −0.0001 −0.0000 | 2.94 | 14.517 | 19 |
| 239 | Ge 16 | −0.0096 −0.0175 −0.0000 | 2.58 | 12.808 | 20 |
| 240 | Ge 16 | −0.0000 −0.0000 −0.0200 | 1.65 | 8.998 | 18 |
| 241 | Ge 17 | −0.0200 −0.0001 −0.0000 | 2.46 | 12.699 | 20 |
| 242 | Ge 17 | −0.0096 −0.0175 −0.0000 | 3.02 | 15.121 | 18 |
| 243 | Ge 17 | −0.0000 −0.0000 −0.0200 | 1.94 | 9.564 | 21 |
| 244 | Ge 18 | −0.0200 −0.0001 −0.0000 | 2.49 | 12.675 | 21 |
| 245 | Ge 18 | −0.0096 −0.0175 −0.0000 | 3.05 | 15.099 | 19 |
| 246 | Ge 18 | −0.0000 −0.0000 −0.0200 | 3.02 | 9.525 | 13 |
| 247 | Ge 19 | −0.0200 −0.0001 −0.0000 | 2.94 | 14.752 | 20 |
| 248 | Ge 19 | −0.0096 −0.0175 −0.0000 | 3.54 | 17.668 | 18 |
| 249 | Ge 19 | −0.0000 −0.0000 −0.0200 | 1.67 | 9.266 | 18 |
| 250 | Ge 20 | −0.0200 −0.0001 −0.0000 | 2.98 | 14.856 | 23 |
| 251 | Ge 20 | −0.0096 −0.0175 −0.0000 | 3.45 | 16.691 | 19 |
| 252 | Ge 20 | −0.0000 −0.0000 −0.0200 | 1.88 | 9.155 | 18 |
| 253 | Se 21 | −0.0200 −0.0001 −0.0000 | 1.57 | 8.987 | 18 |
| 254 | Se 21 | −0.0096 −0.0175 −0.0000 | 0.42 | 2.906 | 18 |
| 255 | Se 21 | −0.0000 −0.0000 −0.0200 | 1.66 | 8.207 | 19 |
| 256 | Se 22 | −0.0200 −0.0001 −0.0000 | 0.66 | 3.882 | 18 |
| 257 | Se 22 | −0.0096 −0.0175 −0.0000 | 1.91 | 10.051 | 20 |
| 258 | Se 22 | −0.0000 −0.0000 −0.0200 | 1.74 | 8.753 | 18 |
| 259 | Se 23 | −0.0200 −0.0001 −0.0000 | 0.78 | 4.092 | 19 |
| 260 | Se 23 | −0.0096 −0.0175 −0.0000 | 0.41 | 3.278 | 19 |
| 261 | Se 23 | −0.0000 −0.0000 −0.0200 | 1.56 | 7.810 | 19 |
| 262 | Se 24 | −0.0200 −0.0001 −0.0000 | 0.82 | 4.163 | 21 |
| 263 | Se 24 | −0.0096 −0.0175 −0.0000 | 0.52 | 3.557 | 18 |
| 264 | Se 24 | −0.0000 −0.0000 −0.0200 | 1.57 | 7.698 | 27 |
| 265 | Se 25 | −0.0200 −0.0001 −0.0000 | 0.73 | 3.203 | 22 |
| 266 | Se 25 | −0.0096 −0.0175 −0.0000 | 1.89 | 8.582 | 18 |
| 267 | Se 25 | −0.0000 −0.0000 −0.0200 | 1.60 | 8.179 | 19 |
| 268 | Se 26 | −0.0200 −0.0001 −0.0000 | 1.80 | 8.158 | 19 |
| 269 | Se 26 | −0.0096 −0.0175 −0.0000 | 0.79 | 2.629 | 18 |
| 270 | Se 26 | −0.0000 −0.0000 −0.0200 | 1.48 | 7.624 | 18 |
| 271 | Se 27 | −0.0200 −0.0001 −0.0000 | 1.63 | 7.739 | 18 |
| 272 | Se 27 | −0.0096 −0.0175 −0.0000 | 1.27 | 6.982 | 19 |
| 273 | Se 27 | −0.0000 −0.0000 −0.0200 | 1.03 | 4.827 | 20 |
| 274 | Se 28 | −0.0200 −0.0001 −0.0000 | 1.63 | 7.721 | 19 |
| 275 | Se 28 | −0.0096 −0.0175 −0.0000 | 1.31 | 6.980 | 20 |
| 276 | Se 28 | −0.0000 −0.0000 −0.0200 | 0.89 | 4.840 | 19 |
| 277 | Se 29 | −0.0200 −0.0001 −0.0000 | 2.33 | 12.288 | 20 |
| 278 | Se 29 | −0.0096 −0.0175 −0.0000 | 1.50 | 7.884 | 19 |
| 279 | Se 29 | −0.0000 −0.0000 −0.0200 | 0.61 | 3.497 | 19 |
| 280 | Se 30 | −0.0200 −0.0001 −0.0000 | 2.49 | 13.037 | 20 |
| 281 | Se 30 | −0.0096 −0.0175 −0.0000 | 1.57 | 8.466 | 18 |
| 282 | Se 30 | −0.0000 −0.0000 −0.0200 | 0.76 | 3.947 | 23 |
| 283 | Se 31 | −0.0200 −0.0001 −0.0000 | 1.13 | 5.097 | 19 |
| 284 | Se 31 | −0.0096 −0.0175 −0.0000 | 2.60 | 12.067 | 19 |
| 285 | Se 31 | −0.0000 −0.0000 −0.0200 | 0.84 | 4.058 | 24 |
| 286 | Se 32 | −0.0200 −0.0001 −0.0000 | 1.12 | 5.037 | 19 |
| 287 | Se 32 | −0.0096 −0.0175 −0.0000 | 2.64 | 12.112 | 19 |
| 288 | Se 32 | −0.0000 −0.0000 −0.0200 | 0.85 | 4.045 | 19 |
| 289 | Se 33 | −0.0200 −0.0001 −0.0000 | 2.51 | 13.406 | 19 |
| 290 | Se 33 | −0.0096 −0.0175 −0.0000 | 1.29 | 7.009 | 22 |
| 291 | Se 33 | −0.0000 −0.0000 −0.0200 | 1.06 | 4.924 | 18 |
| 292 | Se 34 | −0.0200 −0.0001 −0.0000 | 2.48 | 13.407 | 21 |
| 293 | Se 34 | −0.0096 −0.0175 −0.0000 | 1.25 | 6.995 | 22 |
| 294 | Se 34 | −0.0000 −0.0000 −0.0200 | 0.89 | 4.913 | 19 |
| 295 | Se 35 | −0.0200 −0.0001 −0.0000 | 1.78 | 7.984 | 20 |
| 296 | Se 35 | −0.0096 −0.0175 −0.0000 | 2.49 | 11.829 | 18 |
| 297 | Se 35 | −0.0000 −0.0000 −0.0200 | 1.05 | 4.845 | 18 |
| 298 | Se 36 | −0.0200 −0.0001 −0.0000 | 2.02 | 8.240 | 18 |
| 299 | Se 36 | −0.0096 −0.0175 −0.0000 | 2.45 | 11.458 | 19 |
| 300 | Se 36 | −0.0000 −0.0000 −0.0200 | 1.13 | 4.911 | 19 |
| 301 | Se 37 | −0.0200 −0.0001 −0.0000 | 1.20 | 6.157 | 19 |
| 302 | Se 37 | −0.0096 −0.0175 −0.0000 | 1.09 | 5.977 | 19 |
| 303 | Se 37 | −0.0000 −0.0000 −0.0200 | 0.61 | 3.393 | 18 |
| 304 | Se 38 | −0.0200 −0.0001 −0.0000 | 1.20 | 6.165 | 19 |
| 305 | Se 38 | −0.0096 −0.0175 −0.0000 | 1.10 | 5.985 | 19 |
| 306 | Se 38 | −0.0000 −0.0000 −0.0200 | 0.79 | 3.427 | 19 |
| 307 | Se 39 | −0.0200 −0.0001 −0.0000 | 1.58 | 8.981 | 20 |
| 308 | Se 39 | −0.0096 −0.0175 −0.0000 | 0.47 | 2.903 | 20 |
| 309 | Se 39 | −0.0000 −0.0000 −0.0200 | 1.64 | 8.200 | 18 |
| 310 | Se 40 | −0.0200 −0.0001 −0.0000 | 0.39 | 3.056 | 22 |
| 311 | Se 40 | −0.0096 −0.0175 −0.0000 | 2.05 | 8.419 | 19 |
| 312 | Se 40 | −0.0000 −0.0000 −0.0200 | 1.54 | 7.808 | 21 |
| 313 | Se 41 | −0.0200 −0.0001 −0.0000 | 0.91 | 3.928 | 19 |
| 314 | Se 41 | −0.0096 −0.0175 −0.0000 | 1.04 | 5.354 | 18 |
| 315 | Se 41 | −0.0000 −0.0000 −0.0200 | 1.75 | 8.729 | 19 |
| 316 | Se 42 | −0.0200 −0.0001 −0.0000 | 0.84 | 4.170 | 20 |
| 317 | Se 42 | −0.0096 −0.0175 −0.0000 | 0.52 | 3.548 | 18 |
| 318 | Se 42 | −0.0000 −0.0000 −0.0200 | 1.54 | 7.708 | 23 |
| 319 | Se 43 | −0.0200 −0.0001 −0.0000 | 0.63 | 3.110 | 19 |
| 320 | Se 43 | −0.0096 −0.0175 −0.0000 | 1.90 | 8.585 | 20 |
| 321 | Se 43 | −0.0000 −0.0000 −0.0200 | 1.68 | 8.251 | 19 |
| 322 | Se 44 | −0.0200 −0.0001 −0.0000 | 1.44 | 8.661 | 18 |
| 323 | Se 44 | −0.0096 −0.0175 −0.0000 | 0.40 | 2.962 | 18 |
| 324 | Se 44 | −0.0000 −0.0000 −0.0200 | 1.64 | 8.175 | 18 |
| 325 | Se 45 | −0.0200 −0.0001 −0.0000 | 1.52 | 7.111 | 21 |
| 326 | Se 45 | −0.0096 −0.0175 −0.0000 | 1.24 | 6.492 | 18 |
| 327 | Se 45 | −0.0000 −0.0000 −0.0200 | 0.72 | 3.918 | 18 |
| 328 | Se 46 | −0.0200 −0.0001 −0.0000 | 1.52 | 7.110 | 19 |
| 329 | Se 46 | −0.0096 −0.0175 −0.0000 | 1.24 | 6.492 | 18 |
| 330 | Se 46 | −0.0000 −0.0000 −0.0200 | 0.82 | 3.920 | 20 |
| 331 | Se 47 | −0.0200 −0.0001 −0.0000 | 2.48 | 13.039 | 19 |
| 332 | Se 47 | −0.0096 −0.0175 −0.0000 | 1.57 | 8.469 | 19 |
| 333 | Se 47 | −0.0000 −0.0000 −0.0200 | 0.79 | 3.940 | 18 |
| 334 | Se 48 | −0.0200 −0.0001 −0.0000 | 2.32 | 12.283 | 19 |
| 335 | Se 48 | −0.0096 −0.0175 −0.0000 | 1.47 | 7.888 | 19 |
| 336 | Se 48 | −0.0000 −0.0000 −0.0200 | 0.77 | 3.495 | 19 |
| 337 | Se 49 | −0.0200 −0.0001 −0.0000 | 1.20 | 5.214 | 21 |
| 338 | Se 49 | −0.0096 −0.0175 −0.0000 | 2.59 | 11.973 | 21 |
| 339 | Se 49 | −0.0000 −0.0000 −0.0200 | 0.82 | 4.231 | 18 |
| 340 | Se 50 | −0.0200 −0.0001 −0.0000 | 1.21 | 5.216 | 20 |
| 341 | Se 50 | −0.0096 −0.0175 −0.0000 | 2.60 | 11.966 | 18 |
| 342 | Se 50 | −0.0000 −0.0000 −0.0200 | 0.84 | 4.226 | 19 |
| 343 | Se 51 | −0.0200 −0.0001 −0.0000 | 2.18 | 12.346 | 20 |
| 344 | Se 51 | −0.0096 −0.0175 −0.0000 | 1.08 | 6.553 | 18 |
| 345 | Se 51 | −0.0000 −0.0000 −0.0200 | 0.90 | 5.097 | 18 |
| 346 | Se 52 | −0.0200 −0.0001 −0.0000 | 2.18 | 12.341 | 19 |
| 347 | Se 52 | −0.0096 −0.0175 −0.0000 | 1.07 | 6.552 | 18 |
| 348 | Se 52 | −0.0000 −0.0000 −0.0200 | 1.12 | 5.093 | 20 |
| 349 | Se 53 | −0.0200 −0.0001 −0.0000 | 2.02 | 8.242 | 18 |
| 350 | Se 53 | −0.0096 −0.0175 −0.0000 | 2.45 | 11.461 | 18 |
| 351 | Se 53 | −0.0000 −0.0000 −0.0200 | 0.87 | 4.910 | 19 |
| 352 | Se 54 | −0.0200 −0.0001 −0.0000 | 1.72 | 7.989 | 19 |
| 353 | Se 54 | −0.0096 −0.0175 −0.0000 | 2.48 | 11.865 | 19 |
| 354 | Se 54 | −0.0000 −0.0000 −0.0200 | 0.83 | 4.866 | 18 |
| 355 | Se 55 | −0.0200 −0.0001 −0.0000 | 1.31 | 6.126 | 18 |
| 356 | Se 55 | −0.0096 −0.0175 −0.0000 | 1.17 | 6.378 | 19 |
| 357 | Se 55 | −0.0000 −0.0000 −0.0200 | 0.71 | 3.469 | 19 |
| 358 | Se 56 | −0.0200 −0.0001 −0.0000 | 1.33 | 6.132 | 19 |
| 359 | Se 56 | −0.0096 −0.0175 −0.0000 | 1.18 | 6.380 | 19 |
| 360 | Se 56 | −0.0000 −0.0000 −0.0200 | 0.69 | 3.456 | 19 |
| 361 | Y 57 | −0.0200 −0.0001 −0.0000 | 1.27 | 5.997 | 18 |
| 362 | Y 57 | −0.0096 −0.0175 −0.0000 | 1.34 | 5.971 | 19 |
| 363 | Y 57 | −0.0000 −0.0000 −0.0200 | 1.99 | 10.098 | 18 |
| 364 | Y 58 | −0.0200 −0.0001 −0.0000 | 1.40 | 6.428 | 19 |
| 365 | Y 58 | −0.0096 −0.0175 −0.0000 | 1.32 | 5.842 | 18 |
| 366 | Y 58 | −0.0000 −0.0000 −0.0200 | 2.03 | 10.250 | 19 |
| 367 | Y 59 | −0.0200 −0.0001 −0.0000 | 1.26 | 6.010 | 20 |
| 368 | Y 59 | −0.0096 −0.0175 −0.0000 | 1.33 | 5.977 | 19 |
| 369 | Y 59 | −0.0000 −0.0000 −0.0200 | 2.05 | 10.107 | 19 |
| 370 | Y 60 | −0.0200 −0.0001 −0.0000 | 1.49 | 5.882 | 19 |
| 371 | Y 60 | −0.0096 −0.0175 −0.0000 | 1.38 | 6.099 | 40 |
| 372 | Y 60 | −0.0000 −0.0000 −0.0200 | 2.07 | 10.230 | 19 |
| 373 | La 61 | −0.0200 −0.0001 −0.0000 | 1.19 | 6.455 | 19 |
| 374 | La 61 | −0.0096 −0.0175 −0.0000 | 1.22 | 6.159 | 18 |
| 375 | La 61 | −0.0000 −0.0000 −0.0200 | 1.73 | 8.466 | 18 |
| 376 | La 62 | −0.0200 −0.0001 −0.0000 | 1.22 | 6.104 | 20 |
| 377 | La 62 | −0.0096 −0.0175 −0.0000 | 1.75 | 9.267 | 18 |
| 378 | La 62 | −0.0000 −0.0000 −0.0200 | 1.41 | 7.193 | 40 |
| 379 | La 63 | −0.0200 −0.0001 −0.0000 | 1.14 | 6.472 | 26 |
| 380 | La 63 | −0.0096 −0.0175 −0.0000 | 1.21 | 6.162 | 19 |
| 381 | La 63 | −0.0000 −0.0000 −0.0200 | 1.65 | 8.540 | 20 |
| 382 | La 64 | −0.0200 −0.0001 −0.0000 | 1.15 | 6.629 | 19 |
| 383 | La 64 | −0.0096 −0.0175 −0.0000 | 1.21 | 6.378 | 22 |
| 384 | La 64 | −0.0000 −0.0000 −0.0200 | 2.07 | 10.376 | 18 |

## The run that the report quotes

```
DAV:  12    -0.976635866076E+03   -0.47717E-03   -0.20034E-04  3150   0.264E-02    0.666E-03
DAV:  13    -0.976636154573E+03   -0.28850E-03   -0.14764E-04  3210   0.247E-02    0.911E-03
DAV:  14    -0.976636297832E+03   -0.14326E-03   -0.88373E-05  3030   0.177E-02    0.452E-03
DAV:  15    -0.976636329627E+03   -0.31795E-04   -0.16811E-05  3090   0.151E-02    0.348E-03
DAV:  16    -0.976636347602E+03   -0.17975E-04   -0.67979E-06  2595   0.923E-03    0.292E-03
DAV:  17    -0.976636355282E+03   -0.76796E-05   -0.70235E-06  2835   0.893E-03    0.917E-04
DAV:  18    -0.976636355911E+03   -0.62907E-06   -0.61102E-07  2070   0.728E-03
   1 F= -.97663636E+03 E0= -.97663636E+03  d E =-.498203E-20
```

```
  FREE ENERGIE OF THE ION-ELECTRON SYSTEM (eV)
  ---------------------------------------------------
  free  energy   TOTEN  =      -976.63635591 eV

  energy  without entropy=     -976.63635591  energy(sigma->0) =     -976.63635591
 POSITION                                       TOTAL-FORCE (eV/Angst)
 -----------------------------------------------------------------------------------
      0.51313      0.46824      5.02554         0.007772     -0.001002      0.019998
      9.97564      1.54898      6.47839        -0.007179     -0.017056      0.020455
      6.51969      2.83700      6.51489         0.009072      0.002476      0.003682
      0.50855      0.47024      7.95991         0.002784      0.018956     -0.009215
     12.22900      2.19472      6.49255        -0.001597     -0.002004      0.001272
      7.04437      9.51271      6.50364         0.004595     -0.002429     -0.005720
     16.42345     10.61832      8.41373         0.004502     -0.000342     -0.000319
     16.42435     10.60722      4.59588         0.001157      0.000024     -0.000130
      3.25494      5.59535      8.40036        -0.000865      0.002944     -0.006715
      3.25078      5.59199      4.63176         0.000073      0.003508      0.004811
     11.81642     10.79812      8.45871        -0.003735     -0.002593     -0.008344
     11.81257     10.79681      4.57695        -0.000827      0.002000      0.004077
      9.36713      5.12805     12.26503        -0.318964     -0.042271     -0.005498
      9.42742      5.08519      8.42691        -0.016377      0.010379      0.009314
      3.25692      5.64967      0.76581         0.001475      0.002108      0.007066
      3.26246      5.65094     12.26554         0.009501      0.000275     -0.008016
     11.78834     10.80466      0.77225        -0.004253      0.004833      0.002292
     11.79322     10.80501     12.26263         0.001873      0.008085     -0.004217
      9.42389      5.08878      4.60629        -0.005563      0.005800     -0.008733
      9.34157      5.12787      0.76812        -0.015449      0.021027     -0.003810
     13.31079     10.49320      2.65409        -0.008985     -0.003405      0.000748
      2.49126      4.29593      6.51802        -0.006207     -0.004250     -0.000204
      8.45115      6.36523     14.19296         0.030034     -0.040488     -0.019699
      8.48261      6.35433     10.31313         0.030672     -0.036112      0.020320
      2.82677      4.18184      2.70755        -0.000521      0.007996     -0.002185
     13.34097     10.58781      6.51585         0.010010      0.009395     -0.002628
     14.21868      7.68795      4.62557         0.003569     -0.008083      0.003041
     14.22142      7.69047      8.40931         0.002357     -0.007946     -0.002359
      5.48196      6.22440      8.33085        -0.003403     -0.000013     -0.005283
      5.54074      6.05387     12.22185        -0.005575     -0.004363     -0.001630
      8.48299      2.98935      4.65109         0.004729      0.003947      0.000205
      8.48798      2.98648      8.37217         0.005827      0.005225     -0.000207
     11.74088      5.22817      4.47072        -0.004605     -0.002735      0.002596
     11.74447      5.22571      8.56322        -0.002607     -0.004255     -0.000406
     10.47265      8.89104      8.42142         0.009418     -0.001309      0.006704
     10.40836      8.92002     12.28121         0.015503     -0.007788      0.004341
      4.71697      1.95843      4.70470        -0.002281     -0.003510     -0.002508
      4.72119      1.95977      8.32514        -0.002136     -0.004215      0.003676
     13.31524     10.49135     10.38031        -0.010126     -0.002529      0.000184
      2.80513      4.20272     14.19212        -0.014768      0.020696     -0.001922
      8.89079      6.50907      6.51817         0.007064     -0.006282     -0.002347
      8.47585      6.35436      2.71994         0.001857     -0.011110      0.002338
      2.83215      4.18388     10.32389        -0.002934      0.008130      0.002428
     13.27956     10.51957     14.19399        -0.013804     -0.005053     -0.000070
     14.26400      7.72792     12.26176        -0.001907     -0.006124     -0.002903
     14.25961      7.72728      0.77366         0.003647     -0.004125     -0.000134
      5.53517      6.05306      0.80781        -0.003177     -0.002743      0.000703
      5.47837      6.22029      4.69853        -0.004449     -0.002217      0.003580
      8.36096      3.03756     12.21328         0.049213      0.075053      0.000323
      8.35567      3.03712      0.81593         0.007805      0.003095      0.002028
     11.67046      5.32229     12.29648         0.180555     -0.015035     -0.003508
     11.66496      5.32229      0.73908        -0.007297     -0.007229      0.002131
     10.40347      8.91970      0.75509         0.018622     -0.004572     -0.008330
     10.47062      8.88929      4.61605         0.004758      0.000539     -0.007147
      4.71839      2.00694     12.19441         0.004664     -0.010639      0.000625
      4.71194      2.00579      0.83318         0.003987     -0.008086      0.000205
     12.04444      7.49096     10.38111         0.002930      0.023822     -0.020422
     11.96677      7.25752      6.51830         0.005363      0.007405     -0.002530
     12.04089      7.49188      2.65393         0.002366      0.007284      0.002880
     12.06284      7.49794     14.19411         0.016146      0.017452      0.019326
      6.19418      3.86935     10.15317         0.006590      0.004387      0.008153
     16.55786      8.60742      6.51384         0.001487     -0.002297     -0.001917
      6.18700      3.86781      2.87436        -0.004238      0.002121     -0.003465
      6.17076      3.82392     14.19091         0.001851      0.005250     -0.006981
 -----------------------------------------------------------------------------------
    total drift:                                0.004384     -0.002086      0.007096
```

Further known sources of error: the form of the fit or interpolation; the PAW files or their frozen cores; the phonons' missing dipole–dipole term; a numerical error that none of the above covers.
